# Searches of neighbouring compositions: KRbAgSn3F9

DFT here is VASP in r²SCAN+rVV10. “The potential” is a learned interatomic potential.

KRbSnF6, as DFT relaxed it:
P21/m; a 4.640, b 5.902, c 10.217, α 90.0, β 90.0, γ 90.0
K 2e 0.196 0.250 0.417
Rb 2e 0.791 0.250 0.084
Sn 2e 0.500 0.250 0.743
F 4f 0.734 0.992 0.338
F 2e 0.734 0.250 0.582
F 4f 0.268 0.994 0.177
F 2e 0.271 0.250 0.906
Rb has 12 F at 2.84–3.04 Å; K has 12 F at 2.72–3.03 Å; Sn has 6 F at 1.97–1.98 Å.

The relaxation of KRbSnF6 on the coarser k-mesh, printed by the script:
step   energy/eV  volume/Å³  force/(eV/Å)  pressure/GPa  cycles
   1  -184.92971    281.646        0.4161         1.383      14
   2  -184.92305     276.05        0.4261         2.096      17
   3  -184.97438    280.013        0.0227         0.048      24
   4  -184.97482    279.799         0.006        -0.007       5

VASP's OSZICAR for KRbSnF6, on the final 5×4×3 k-mesh:
       N       E                     dE             d eps       ncg     rms          rms(c)
DAV:   1    -0.184951687244E+03   -0.18495E+03   -0.46551E+00  8344   0.401E+01    0.669E+01
DAV:   2    -0.185003533439E+03   -0.51846E-01   -0.12454E+00  9296   0.135E+01    0.586E+01
DAV:   3    -0.185087124366E+03   -0.83591E-01   -0.10668E+00  9304   0.260E+01    0.132E+02
DAV:   4    -0.184961987136E+03    0.12514E+00   -0.57260E-01  9056   0.217E+01    0.253E+00
DAV:   5    -0.184972972406E+03   -0.10985E-01   -0.12067E-01  9264   0.228E+00    0.165E+00
DAV:   6    -0.184974261877E+03   -0.12895E-02   -0.14003E-02  9304   0.121E+00    0.148E+00
DAV:   7    -0.184974720058E+03   -0.45818E-03   -0.48434E-03  9200   0.488E-01    0.880E-01
DAV:   8    -0.184974839400E+03   -0.11934E-03   -0.23458E-03  9080   0.404E-01    0.195E-01
DAV:   9    -0.184974908567E+03   -0.69168E-04   -0.83024E-04  8776   0.197E-01    0.316E-02
DAV:  10    -0.184974931943E+03   -0.23376E-04   -0.35017E-04  9160   0.126E-01    0.168E-02
DAV:  11    -0.184974944102E+03   -0.12158E-04   -0.15741E-04  8848   0.744E-02    0.154E-01
DAV:  12    -0.184974948481E+03   -0.43794E-05   -0.55682E-05  7368   0.554E-02    0.733E-03
DAV:  13    -0.184974950489E+03   -0.20078E-05   -0.14118E-05  5248   0.368E-02
   1 F= -.18497495E+03 E0= -.18497495E+03  d E =-.595603E-27

KRbSn2F6, as DFT relaxed it:
P-1; a 7.376, b 7.377, c 7.714, α 90.2, β 90.4, γ 108.9
K 2i 0.749 0.500 0.389
Rb 2i 0.751 0.002 0.631
Sn 2i 0.752 0.503 0.874
Sn 2i 0.746 0.996 0.128
F 2i 0.889 0.403 0.687
F 2i 0.384 0.398 0.315
F 2i 0.021 0.225 0.198
F 2i 0.525 0.231 0.795
F 2i 0.649 0.137 0.314
F 2i 0.150 0.138 0.685
Rb has 8 F at 2.81–3.03 Å; K has 6 F at 2.60–2.70 Å; Sn has 4 F at 2.03–2.24 Å.

The relaxation of KRbSn2F6 on the coarser k-mesh, printed by the script:
step   energy/eV  volume/Å³  force/(eV/Å)  pressure/GPa  cycles
   1  -233.56537    403.832          0.49          0.56      17
   2  -233.56505    395.795        0.4909         0.947      16
   3   -233.5926    398.114        0.0388         0.042      23
   4  -233.59464    397.079        0.0526        -0.025      22
   5  -233.59567    397.103        0.0097         0.085      24

VASP's OSZICAR for KRbSn2F6, on the final 4×4×3 k-mesh:
       N       E                     dE             d eps       ncg     rms          rms(c)
DAV:   1    -0.233504158843E+03   -0.23350E+03   -0.70305E+00 10840   0.273E+01    0.883E+01
DAV:   2    -0.233579978525E+03   -0.75820E-01   -0.12355E+00 11744   0.106E+01    0.579E+01
DAV:   3    -0.233589747439E+03   -0.97689E-02   -0.32198E-01 11688   0.420E+00    0.110E+01
DAV:   4    -0.233593754669E+03   -0.40072E-02   -0.10802E-01 11752   0.255E+00    0.943E+00
DAV:   5    -0.233595776858E+03   -0.20222E-02   -0.41684E-02 11744   0.164E+00    0.490E+00
DAV:   6    -0.233596129124E+03   -0.35227E-03   -0.10698E-02 11752   0.777E-01    0.339E+00
DAV:   7    -0.233595866591E+03    0.26253E-03   -0.48125E-03 11728   0.629E-01    0.170E-01
DAV:   8    -0.233596013874E+03   -0.14728E-03   -0.16470E-03 11752   0.339E-01    0.392E-02
DAV:   9    -0.233596125175E+03   -0.11130E-03   -0.90050E-04 11752   0.283E-01    0.237E-01
DAV:  10    -0.233596150844E+03   -0.25669E-04   -0.53188E-04 11752   0.189E-01    0.496E-02
DAV:  11    -0.233596185396E+03   -0.34551E-04   -0.30039E-04 11416   0.170E-01    0.772E-03
DAV:  12    -0.233596203086E+03   -0.17690E-04   -0.15787E-04  9040   0.112E-01    0.243E-02
DAV:  13    -0.233596213091E+03   -0.10005E-04   -0.93621E-05  8416   0.946E-02    0.126E-02
DAV:  14    -0.233596225331E+03   -0.12240E-04   -0.48936E-05  7024   0.696E-02    0.158E-02
DAV:  15    -0.233596227564E+03   -0.22334E-05   -0.24934E-05  6200   0.541E-02
   1 F= -.23359623E+03 E0= -.23359623E+03  d E =-.909957E-22

KSn3F7, as DFT relaxed it:
P-1; a 7.222, b 7.522, c 7.556, α 94.4, β 108.2, γ 99.8
K 2i 0.242 0.875 0.535
Sn 2i 0.256 0.398 0.318
Sn 2i 0.731 0.142 0.949
Sn 2i 0.756 0.644 0.181
F 2i 0.015 0.532 0.328
F 2i 0.991 0.847 0.170
F 2i 0.644 0.317 0.738
F 2i 0.627 0.949 0.722
F 2i 0.403 0.112 0.891
F 2i 0.169 0.218 0.546
F 2i 0.616 0.448 0.411
K has 9 F at 2.63–2.89 Å; Sn has 3 to 5 F at 2.02–2.44 Å.

The relaxation of KSn3F7 on the coarser k-mesh, printed by the script:
step   energy/eV  volume/Å³  force/(eV/Å)  pressure/GPa  cycles
   1   -258.1876    391.857        0.4476         0.639      11
   2  -258.20345    384.066        0.4449         1.047      11
   3  -258.24731    380.994        0.0693         0.043      12
   4  -258.24896    379.943        0.0481        -0.035      15
   5  -258.25434    380.514        0.0128         0.027      16

VASP's OSZICAR for KSn3F7, on the final 4×3×3 k-mesh:
       N       E                     dE             d eps       ncg     rms          rms(c)
DAV:   1    -0.258620764690E+03   -0.25862E+03   -0.59807E+00  9312   0.498E+01    0.435E+00
DAV:   2    -0.258230283547E+03    0.39048E+00   -0.15766E+00  9584   0.224E+01    0.119E+00
DAV:   3    -0.258253923614E+03   -0.23640E-01   -0.33662E-01  9728   0.569E+00    0.110E+00
DAV:   4    -0.258257970195E+03   -0.40466E-02   -0.38743E-02  9712   0.314E+00    0.760E-01
DAV:   5    -0.258262120891E+03   -0.41507E-02   -0.21324E-02  9472   0.214E+00    0.260E-01
DAV:   6    -0.258261180336E+03    0.94055E-03   -0.46164E-03  9728   0.116E+00    0.116E-01
DAV:   7    -0.258261108650E+03    0.71686E-04   -0.83359E-04  8552   0.371E-01    0.835E-02
DAV:   8    -0.258260449898E+03    0.65875E-03   -0.71370E-04  7664   0.298E-01    0.259E-02
DAV:   9    -0.258260492801E+03   -0.42902E-04   -0.14227E-04  7336   0.143E-01    0.187E-02
DAV:  10    -0.258260493209E+03   -0.40823E-06   -0.12961E-05  3968   0.733E-02
   1 F= -.25826049E+03 E0= -.25826049E+03  d E =-.367135E-16

K2AgSn3F9, as DFT relaxed it:
P1; a 6.006, b 8.408, c 11.136, α 78.8, β 74.4, γ 90.0
K 0.684 0.345 0.601
K 0.283 0.143 0.399
K 0.716 0.845 0.601
K 0.317 0.643 0.400
Ag 0.044 0.063 0.000
Ag 0.956 0.563 0.000
Sn 0.570 0.735 0.000
Sn 0.430 0.235 0.000
Sn 0.876 0.425 0.245
Sn 0.121 0.547 0.755
Sn 0.125 0.047 0.755
Sn 0.878 0.925 0.245
F 0.576 0.917 0.378
F 0.089 0.820 0.703
F 0.957 0.572 0.619
F 0.790 0.671 0.297
F 0.424 0.072 0.619
F 0.912 0.171 0.297
F 0.046 0.417 0.378
F 0.209 0.320 0.703
F 0.428 0.805 0.855
F 0.571 0.231 0.144
F 0.283 0.729 0.144
F 0.717 0.303 0.856
F 0.950 0.106 0.624
F 0.047 0.880 0.379
F 0.574 0.380 0.380
F 0.427 0.607 0.624
F 0.587 0.992 0.001
F 0.411 0.493 0.999
K has 8 F at 2.58–2.86 Å; Ag has 4 F at 2.80–3.33 Å; Sn has 4 F at 1.99–2.28 Å; Ag–Sn contacts of 2.66 Å.

The relaxation of K2AgSn3F9 on the coarser k-mesh, printed by the script:
step   energy/eV  volume/Å³  force/(eV/Å)  pressure/GPa  cycles
   1  -341.99552     535.21        0.5522         0.856      13
   2  -341.98571    524.567        0.5453         1.579      13
   3  -342.05201    531.323        0.0851             0      14
   4  -342.05523    529.028        0.1029        -0.031      14
   5  -342.06214    530.408        0.0209         0.062      15

VASP's OSZICAR for K2AgSn3F9, on the final 4×3×2 k-mesh:
       N       E                     dE             d eps       ncg     rms          rms(c)
DAV:   1    -0.342262291388E+03   -0.34226E+03   -0.65816E+00  9744   0.522E+01    0.355E+00
DAV:   2    -0.342047134779E+03    0.21516E+00   -0.12256E+00  9936   0.196E+01    0.153E+00
DAV:   3    -0.342059988077E+03   -0.12853E-01   -0.34259E-01  9952   0.646E+00    0.116E+00
DAV:   4    -0.342062683212E+03   -0.26951E-02   -0.60478E-02  9496   0.320E+00    0.808E-01
DAV:   5    -0.342064212562E+03   -0.15294E-02   -0.15878E-02  9968   0.184E+00    0.247E-01
DAV:   6    -0.342063160991E+03    0.10516E-02   -0.48113E-03  9864   0.127E+00    0.127E-01
DAV:   7    -0.342062953500E+03    0.20749E-03   -0.10859E-03  9880   0.389E-01    0.666E-02
DAV:   8    -0.342062628768E+03    0.32473E-03   -0.42515E-04  7424   0.320E-01    0.305E-02
DAV:   9    -0.342062631813E+03   -0.30446E-05   -0.10330E-04  7176   0.128E-01    0.224E-02
DAV:  10    -0.342062611743E+03    0.20070E-04   -0.82676E-06  3728   0.602E-02    0.173E-02
DAV:  11    -0.342062607926E+03    0.38171E-05   -0.67150E-06  3584   0.907E-02
   1 F= -.34206261E+03 E0= -.34206261E+03  d E =-.755641E-13

RbSn2F5, as DFT relaxed it:
P1; a 7.234, b 10.038, c 12.585, α 90.2, β 90.9, γ 90.2
Rb 0.497 0.002 0.494
Rb 0.505 0.029 0.161
Rb 0.019 0.006 0.660
Rb 0.002 0.007 0.992
Rb 0.003 0.975 0.328
Rb 0.506 0.976 0.833
Sn 0.656 0.665 0.336
Sn 0.681 0.664 0.992
Sn 0.350 0.335 0.331
Sn 0.153 0.668 0.154
Sn 0.175 0.664 0.818
Sn 0.177 0.659 0.495
Sn 0.823 0.329 0.477
Sn 0.875 0.336 0.162
Sn 0.848 0.335 0.826
Sn 0.685 0.665 0.659
Sn 0.346 0.339 0.998
Sn 0.321 0.335 0.673
F 0.913 0.301 0.988
F 0.677 0.863 0.020
F 0.637 0.865 0.320
F 0.565 0.303 0.109
F 0.658 0.275 0.334
F 0.407 0.298 0.498
F 0.323 0.134 0.328
F 0.175 0.282 0.152
F 0.222 0.709 0.329
F 0.196 0.867 0.149
F 0.179 0.859 0.506
F 0.144 0.864 0.828
F 0.064 0.294 0.602
F 0.151 0.276 0.812
F 0.002 0.705 0.660
F 0.033 0.305 0.367
F 0.893 0.713 0.214
F 0.879 0.702 0.441
F 0.858 0.136 0.169
F 0.828 0.129 0.493
F 0.824 0.134 0.813
F 0.741 0.712 0.833
F 0.688 0.866 0.650
F 0.560 0.305 0.877
F 0.508 0.704 0.485
F 0.388 0.716 0.708
F 0.401 0.715 0.933
F 0.372 0.137 0.673
F 0.334 0.137 0.986
F 0.991 0.706 0.004
Rb has 7 to 9 F at 2.71–3.22 Å; Sn has 3 or 4 F at 2.01–2.38 Å.

The relaxation of RbSn2F5 on the coarser k-mesh, printed by the script:
step   energy/eV  volume/Å³  force/(eV/Å)  pressure/GPa  cycles
   1  -597.06746    959.568         0.093        -0.893      24
   2  -597.14673    940.632        0.0894        -0.663       5
   3  -597.24666    918.143        0.0645        -0.138      37
   4   -597.2864    909.181        0.1179         0.029      26
   5  -597.30331    904.894        0.2459         0.066      32
   6  -597.30931    900.437        0.2528         0.247      19
   7   -597.3099     906.84        0.3126        -0.251      23
   8  -597.32614    909.991        0.2156        -0.231      21
   9  -597.32661    906.776        0.1542         0.013      24
  10  -597.35201    903.998        0.1448         0.705      19
  11  -597.27717    919.969        0.2981        -0.224      26
  12  -597.35229    918.845        0.1416        -0.335      16
  13  -597.35048    917.587        0.1788        -0.291      19
  14  -597.35576    918.845        0.1409        -0.251      20
  15  -597.35642    900.578         0.145         0.068      33
  16  -597.38363    909.022         0.064         0.072      29
  17  -597.38783    914.612        0.0487        -0.082      25
  18  -597.39404    912.869        0.0802        -0.047       5
  19  -597.39626     906.23        0.0651         0.042      25
  20   -597.4012     907.86        0.0354         0.053       5
  21  -597.40265    913.393        0.0646        -0.049      20
  22  -597.40568    909.801        0.0354         0.075      45
  23  -597.40862     914.03        0.0403        -0.037      22
  24    -597.409    913.735        0.0391        -0.034      27

VASP's OSZICAR for RbSn2F5, on the final 3×3×2 k-mesh:
       N       E                     dE             d eps       ncg     rms          rms(c)
DAV:   1    -0.625104373997E+03   -0.62510E+03   -0.22547E+02 10230   0.197E+02    0.585E+01
DAV:   2    -0.596827908311E+03    0.28276E+02   -0.79307E+01 10440   0.198E+02    0.286E+01
DAV:   3    -0.597896095519E+03   -0.10682E+01   -0.18712E+01 10005   0.244E+01    0.161E+01
DAV:   4    -0.597557315505E+03    0.33878E+00   -0.34084E+00 10800   0.181E+01    0.493E+00
DAV:   5    -0.597432010154E+03    0.12531E+00   -0.92773E-01 10650   0.128E+01    0.347E+00
DAV:   6    -0.597465060955E+03   -0.33051E-01   -0.45428E-01 10800   0.414E+00    0.600E+00
DAV:   7    -0.597403103197E+03    0.61958E-01   -0.21544E-01 10530   0.459E+00    0.148E+00
DAV:   8    -0.597413237354E+03   -0.10134E-01   -0.90213E-02 10800   0.176E+00    0.143E+00
DAV:   9    -0.597414612822E+03   -0.13755E-02   -0.14225E-02 10800   0.578E-01    0.180E+00
DAV:  10    -0.597415844642E+03   -0.12318E-02   -0.67706E-03 10800   0.516E-01    0.267E+00
DAV:  11    -0.597415632189E+03    0.21245E-03   -0.65896E-03 10800   0.526E-01    0.454E+00
DAV:  12    -0.597413894315E+03    0.17379E-02   -0.18963E-02 10680   0.165E+00    0.176E+00
DAV:  13    -0.597415645068E+03   -0.17508E-02   -0.19631E-02 10755   0.129E+00    0.619E+00
DAV:  14    -0.597415754521E+03   -0.10945E-03   -0.46333E-03 10530   0.343E-01    0.585E+00
DAV:  15    -0.597415710789E+03    0.43732E-04   -0.67550E-04 10305   0.169E-01    0.636E+00
DAV:  16    -0.597417706301E+03   -0.19955E-02   -0.17089E-03 10650   0.499E-01    0.816E+00
DAV:  17    -0.597414012817E+03    0.36935E-02   -0.48893E-03 10650   0.112E+00    0.567E+00
DAV:  18    -0.597413386013E+03    0.62680E-03   -0.18795E-02 10800   0.152E+00    0.816E-01
DAV:  19    -0.597413832443E+03   -0.44643E-03   -0.39888E-03 10800   0.383E-01    0.486E-01
DAV:  20    -0.597413988754E+03   -0.15631E-03   -0.88773E-04 10575   0.141E-01    0.736E-01
DAV:  21    -0.597413879125E+03    0.10963E-03   -0.26795E-04  8040   0.169E-01    0.392E-01
DAV:  22    -0.597413786953E+03    0.92172E-04   -0.14257E-04  7635   0.115E-01    0.245E-01
DAV:  23    -0.597413740884E+03    0.46069E-04   -0.97487E-05  5100   0.795E-02    0.265E-01
DAV:  24    -0.597413715102E+03    0.25782E-04   -0.19932E-04  7455   0.158E-01    0.605E-01
DAV:  25    -0.597413760020E+03   -0.44918E-04   -0.23769E-04  7170   0.171E-01    0.902E-01
DAV:  26    -0.597413777335E+03   -0.17315E-04   -0.46816E-05  4395   0.601E-02    0.632E-01
DAV:  27    -0.597413812631E+03   -0.35296E-04   -0.10469E-04  6105   0.108E-01    0.563E-02
DAV:  28    -0.597413846656E+03   -0.34025E-04   -0.11425E-04  5310   0.666E-02    0.203E-01
DAV:  29    -0.597413866716E+03   -0.20060E-04   -0.26282E-05  3555   0.685E-02    0.219E-01
DAV:  30    -0.597413876548E+03   -0.98317E-05   -0.10397E-05  3180   0.604E-02
   1 F= -.59741388E+03 E0= -.59741388E+03  d E =-.125977E-13

Sn, as DFT relaxed it:
Fd-3m (origin choice 1); a 6.544, b 6.544, c 6.544, α 90.0, β 90.0, γ 90.0
Sn 8a 0.500 0.000 0.500
Sn has 4 neighbours at 2.83 Å.

The relaxation of Sn on the coarser k-mesh, printed by the script:
step  energy/eV  volume/Å³  force/(eV/Å)  pressure/GPa  cycles
   1  -48.57804     71.139             0        -0.653      14
   2  -48.58011     69.725             0         0.218      12
   3  -48.58028     70.062             0         0.001      14

VASP's OSZICAR for Sn, on the final 9×9×9 k-mesh:
       N       E                     dE             d eps       ncg     rms          rms(c)
DAV:   1    -0.485970212003E+02   -0.48597E+02   -0.60300E-01  2976   0.164E+01    0.584E-01
DAV:   2    -0.486042667746E+02   -0.72456E-02   -0.38818E-02  3168   0.290E+00    0.401E-01
DAV:   3    -0.486097992705E+02   -0.55325E-02   -0.14732E-02  2928   0.149E+00    0.181E-01
DAV:   4    -0.486102420492E+02   -0.44278E-03   -0.28128E-03  2960   0.611E-01    0.309E-02
DAV:   5    -0.486102639351E+02   -0.21886E-04   -0.28416E-04  3456   0.176E-01    0.381E-02
DAV:   6    -0.486102612986E+02    0.26365E-05   -0.11530E-06  2976   0.160E-02    0.360E-02
DAV:   7    -0.486102215304E+02    0.39768E-04   -0.11945E-05  2960   0.109E-01    0.552E-03
DAV:   8    -0.486102308496E+02   -0.93193E-05   -0.28055E-06  3120   0.652E-02    0.463E-03
DAV:   9    -0.486102285752E+02    0.22744E-05   -0.89858E-08  2064   0.985E-03    0.262E-03
DAV:  10    -0.486102292286E+02   -0.65335E-06   -0.61892E-08  1952   0.871E-03    0.159E-03
DAV:  11    -0.486102281974E+02    0.10311E-05   -0.21550E-08  1872   0.565E-03    0.164E-04
DAV:  12    -0.486102281201E+02    0.77341E-07   -0.12749E-08  1824   0.137E-03
   1 F= -.48610228E+02 E0= -.48609965E+02  d E =-.526822E-03

The lowest states of the two searches for KRbSnF6, in the potential:
group  atoms  Å³/atom  meV/atom
P21/m     18    15.65       0.0
P21/m     18    15.65       0.0
P-3m1     18    15.65       0.6
P-3m1     18    15.65       0.6
Cm        27    15.65       0.6
P1        27    15.66       0.7
Cm        27    15.66       0.7
C2/m      18    15.66       1.3
P1        27    15.66       1.3
C2/m      18    15.65       1.3
P2/m      18    15.68       1.7
C2/m      18    15.67       1.8

The lowest of them:
P21/m; a 4.672, b 5.903, c 10.214, α 90.0, β 90.0, γ 90.0
K 2e 0.187 0.250 0.417
Rb 2e 0.797 0.250 0.084
Sn 2e 0.501 0.250 0.743
F 4f 0.731 0.989 0.337
F 2e 0.733 0.250 0.584
F 4f 0.271 0.991 0.177
F 2e 0.274 0.250 0.905
Rb has 12 F at 2.85–3.05 Å; K has 12 F at 2.72–3.08 Å; Sn has 6 F at 1.95–1.96 Å.

The lowest of them:
P-1; a 7.260, b 13.233, c 13.235, α 80.0, β 79.9, γ 79.7
K 2i 0.498 0.745 0.256
K 1h 0.500 0.500 0.500
K 1d 0.500 0.000 0.000
Rb 2i 0.995 0.362 0.617
Rb 2i 0.986 0.885 0.122
Sn 2i 0.245 0.585 0.091
Sn 2i 0.734 0.664 0.664
Sn 2i 0.239 0.540 0.781
Sn 2i 0.772 0.207 0.463
Sn 2i 0.699 0.910 0.421
Sn 2i 0.721 0.163 0.174
Sn 2i 0.253 0.045 0.284
Sn 2i 0.781 0.708 0.967
F 2i 0.530 0.554 0.159
F 2i 0.433 0.612 0.667
F 2i 0.030 0.847 0.438
F 2i 0.967 0.323 0.394
F 2i 0.209 0.701 0.175
F 2i 0.788 0.558 0.567
F 2i 0.779 0.823 0.307
F 2i 0.675 0.767 0.519
F 2i 0.416 0.886 0.401
F 2i 0.329 0.686 0.443
F 2i 0.159 0.495 0.228
F 2i 0.723 0.564 0.317
F 2i 0.930 0.618 0.097
F 2i 0.306 0.143 0.140
F 2i 0.059 0.939 0.771
F 2i 0.758 0.076 0.058
F 2i 0.973 0.229 0.056
F 2i 0.325 0.194 0.930
F 2i 0.436 0.961 0.740
F 2i 0.696 0.067 0.806
Rb has 8 or 10 F at 2.71–3.16 Å; K has 8 F at 2.56–2.99 Å; Sn has 3 or 4 F at 2.00–2.40 Å.

The lowest states of the two searches for KRbSn2F6, in the potential:
group  atoms  Å³/atom  meV/atom
P-1       20    20.19       0.0
C2/c      20    20.16       0.0
P1        40    20.09       0.9
P1        40    20.14       1.1
P-1       20    19.95       1.6
P1        20    19.94       1.6
P-1       20    20.00       1.7
P-1       20    19.99       1.7
P21/m     20    19.92       1.7
P21/m     20    19.89       1.7
P21       20    19.91       1.7
P21       20    19.92       1.7

The lowest of them:
P-1; a 7.393, b 7.395, c 7.823, α 90.3, β 90.1, γ 109.2
K 2i 0.500 0.251 0.609
Rb 2i 0.999 0.249 0.365
Sn 2i 0.498 0.248 0.132
Sn 2i 0.002 0.253 0.864
F 2i 0.594 0.111 0.315
F 2i 0.599 0.615 0.684
F 2i 0.776 0.975 0.802
F 2i 0.772 0.472 0.205
F 2i 0.863 0.347 0.681
F 2i 0.863 0.847 0.320
Rb has 8 F at 2.83–3.01 Å; K has 6 F at 2.60–2.70 Å; Sn has 4 F at 2.02–2.23 Å.

The lowest states of the two searches for KRbSn3F9, in the potential:
group  atoms  Å³/atom  meV/atom
P1        56    18.40       0.0
P1        56    18.10       0.0
P1        56    18.42       0.4
P1        56    18.05       0.6
P1        56    18.14       0.6
P1        56    18.39       0.8
P1        56    18.67       1.9
P1        56    18.66       2.0
P1        56    18.61       2.1
P1        56    18.74       2.2
P1        56    18.70       2.2
P1        56    18.68       2.4

The lowest of them:
P1; a 5.744, b 11.610, c 15.637, α 98.9, β 90.0, γ 90.0
K 0.946 0.145 0.021
K 0.530 0.408 0.019
K 0.022 0.647 0.020
K 0.438 0.908 0.019
Rb 0.012 0.839 0.815
Rb 0.459 0.763 0.620
Rb 0.954 0.340 0.818
Rb 0.511 0.258 0.622
Sn 0.465 0.587 0.828
Sn 0.035 0.426 0.174
Sn 0.464 0.195 0.200
Sn 0.974 0.499 0.595
Sn 0.923 0.681 0.385
Sn 0.479 0.459 0.420
Sn 0.502 0.086 0.829
Sn 0.933 0.925 0.175
Sn 0.503 0.695 0.199
Sn 0.996 0.002 0.596
Sn 0.040 0.181 0.383
Sn 0.489 0.964 0.419
F 0.768 0.397 0.492
F 0.310 0.566 0.126
F 0.114 0.594 0.465
F 0.792 0.547 0.152
F 0.210 0.606 0.748
F 0.347 0.230 0.083
F 0.780 0.519 0.335
F 0.566 0.447 0.750
F 0.655 0.689 0.769
F 0.747 0.301 0.159
F 0.275 0.493 0.895
F 0.724 0.559 0.904
F 0.601 0.613 0.482
F 0.183 0.629 0.298
F 0.308 0.443 0.549
F 0.988 0.344 0.641
F 0.344 0.723 0.906
F 0.011 0.392 0.040
F 0.658 0.951 0.551
F 0.171 0.050 0.155
F 0.184 0.018 0.336
F 0.656 0.065 0.128
F 0.756 0.106 0.749
F 0.228 0.803 0.158
F 0.766 0.120 0.304
F 0.694 0.992 0.895
F 0.625 0.222 0.907
F 0.625 0.731 0.083
F 0.401 0.948 0.751
F 0.245 0.057 0.905
F 0.371 0.121 0.478
F 0.866 0.099 0.470
F 0.202 0.902 0.491
F 0.978 0.844 0.638
F 0.311 0.189 0.771
F 0.959 0.894 0.041
Rb has 7 or 8 F at 2.67–3.19 Å; K has 9 F at 2.58–3.02 Å; Sn has 3 to 6 F at 1.95–2.46 Å.

The lowest states of the two searches for KSn2F5, in the potential:
group  atoms  Å³/atom  meV/atom
P21       32    18.38       0.0
P1        32    18.42       0.4
P1        32    18.45       1.0
P1        64    18.51       1.8
P1        32    18.51       2.0
P1        32    18.73       5.3
P-1       16    18.94       7.5
Imm2       8    17.23      10.2
C2/c      16    17.23      11.1
Pmmn      16    17.16      11.8
P1        32    17.78      12.9
P-1       16    17.94      17.3

The lowest of them:
P21; a 4.453, b 19.283, c 6.889, α 90.0, β 96.0, γ 90.0
K 2a 0.995 0.252 0.809
K 2a 0.469 0.747 0.690
Sn 2a 0.048 0.586 0.852
Sn 2a 0.569 0.414 0.970
Sn 2a 0.512 0.087 0.673
Sn 2a 0.990 0.913 0.553
F 2a 0.198 0.886 0.280
F 2a 0.521 0.106 0.008
F 2a 0.979 0.689 0.850
F 2a 0.003 0.399 0.110
F 2a 0.717 0.113 0.398
F 2a 0.937 0.810 0.546
F 2a 0.955 0.105 0.797
F 2a 0.494 0.811 0.029
F 2a 0.536 0.690 0.336
F 2a 0.570 0.393 0.321
K has 8 F at 2.63–2.85 Å; Sn has 3 or 4 F at 2.00–2.34 Å.

The lowest states of the two searches for RbSn2F5, in the potential:
group  atoms  Å³/atom  meV/atom
P-1       16    19.44       0.0
P-1       16    19.45       0.0
P-1       16    19.44       0.0
P1        48    19.47       0.1
P-1       48    19.48       0.2
P-1       16    19.48       0.3
P-1       16    19.47       0.3
P-1       16    19.53       1.2
P-1       32    19.52       1.2
P1        32    19.88       1.3
P1        32    19.88       1.3
P-1       16    19.66       3.3

The lowest of them:
P-1; a 4.598, b 6.896, c 10.448, α 74.1, β 77.8, γ 84.3
Rb 2i 0.737 0.251 0.993
Sn 2i 0.537 0.774 0.335
Sn 2i 0.118 0.248 0.331
F 2i 0.341 0.537 0.283
F 2i 0.443 0.866 0.700
F 2i 0.138 0.923 0.294
F 2i 0.151 0.335 0.129
F 2i 0.305 0.152 0.866
Rb has 8 F at 2.77–3.03 Å; Sn has 3 or 4 F at 2.01–2.36 Å.

The lowest states of the two searches for KSn3F7, in the potential:
group  atoms  Å³/atom  meV/atom
P-1       22    17.81       0.0
P-1       22    18.20       0.6
P21/c     44    18.41       0.8
P21       22    17.83       1.5
P21/c     44    17.64       3.2
Pc        22    17.45       5.0
P1        22    18.12       8.0
P-1       22    18.18       8.2
P21       22    17.52       8.3
P1        22    17.92       8.5
P-1       22    18.02       9.4
P-1       22    18.76       9.7

The lowest of them:
P-1; a 7.299, b 7.553, c 7.693, α 94.3, β 108.9, γ 99.6
K 2i 0.243 0.877 0.532
Sn 2i 0.254 0.401 0.323
Sn 2i 0.726 0.142 0.945
Sn 2i 0.759 0.646 0.184
F 2i 0.013 0.528 0.326
F 2i 0.988 0.841 0.168
F 2i 0.654 0.325 0.746
F 2i 0.625 0.955 0.719
F 2i 0.408 0.115 0.888
F 2i 0.165 0.219 0.551
F 2i 0.618 0.448 0.417
K has 9 F at 2.63–2.93 Å; Sn has 3 or 4 F at 2.00–2.47 Å.

The lowest states of the two searches for AgSnF3, in the potential:
group  atoms  Å³/atom  meV/atom
P21/c     20    15.39       0.0
Pnma      20    15.80       4.3
Pnma      20    16.06       4.6
Pnma      20    16.06       4.6
P1        20    15.67       6.2
P21/c     20    15.92       6.6
P21/c     20    15.94       6.6
P-1       20    15.40       6.9
P-1       20    15.39       6.9
P-1       20    15.62       7.1
P-1       20    15.67       7.2
P21/c     20    15.28       7.4

The lowest of them:
P21/c; a 5.400, b 8.185, c 7.469, α 90.0, β 111.2, γ 90.0
Ag 4e 0.523 0.772 0.132
Sn 4e 0.081 0.437 0.775
F 4e 0.779 0.006 0.365
F 4e 0.191 0.680 0.794
F 4e 0.779 0.483 0.521
Ag has 6 F at 2.37–2.73 Å; Sn has 3 F at 2.03–2.07 Å; Ag–Sn contacts of 2.63 Å.

The lowest states of the two searches for AgSn2F5, in the potential:
group  atoms  Å³/atom  meV/atom
P-1       16    15.87       0.0
P-1       16    15.87       0.0
P21/c     32    17.11       3.7
P-1       16    17.81       5.8
P1        32    16.50       6.7
P21       32    17.23       7.5
P1        64    17.15       8.5
Cc        16    17.42       8.9
Cc        16    17.40       9.0
Cm         8    17.56       9.0
P1        32    17.08       9.4
P1        64    17.43       9.9

The lowest of them:
P-1; a 5.189, b 6.954, c 8.134, α 65.4, β 73.0, γ 88.2
Ag 2i 0.009 0.827 0.462
Sn 2i 0.094 0.741 0.799
Sn 2i 0.528 0.285 0.749
F 2i 0.759 0.629 0.386
F 2i 0.547 0.406 0.255
F 2i 0.869 0.424 0.935
F 2i 0.333 0.965 0.804
F 2i 0.749 0.811 0.985
Ag has 1 F at 2.30 Å; Sn has 4 or 5 F at 2.03–2.28 Å; Ag–Ag contacts of 2.71 Å.

The lowest states of the two searches for K2AgSn3F9, in the potential:
group  atoms  Å³/atom  meV/atom
P1        30    17.84       0.0
P1        60    17.80       2.3
P1        60    17.82       2.4
P1        60    17.81       2.4
P1        60    17.80       2.4
P1        60    17.78       4.9
P1        60    17.78       4.9
P1        60    17.75       5.4
P1        60    17.68       5.8
P1        60    17.74       7.3
P1        30    18.00       7.4
Cc        30    17.75       7.4

The lowest of them:
P1; a 6.095, b 8.369, c 11.132, α 101.0, β 105.9, γ 90.0
K 0.715 0.347 0.398
K 0.318 0.146 0.602
K 0.683 0.847 0.398
K 0.283 0.645 0.601
Ag 0.940 0.057 0.000
Ag 0.061 0.557 0.000
Sn 0.435 0.732 0.000
Sn 0.566 0.232 0.000
Sn 0.878 0.425 0.756
Sn 0.122 0.548 0.244
Sn 0.122 0.048 0.244
Sn 0.877 0.925 0.756
F 0.043 0.923 0.626
F 0.214 0.822 0.293
F 0.416 0.571 0.379
F 0.920 0.674 0.707
F 0.963 0.071 0.379
F 0.786 0.174 0.707
F 0.581 0.423 0.625
F 0.079 0.322 0.293
F 0.715 0.803 0.143
F 0.286 0.230 0.857
F 0.574 0.726 0.857
F 0.427 0.299 0.143
F 0.420 0.112 0.374
F 0.581 0.879 0.622
F 0.040 0.379 0.622
F 0.953 0.612 0.374
F 0.411 0.985 0.998
F 0.590 0.487 0.002
K has 8 F at 2.59–2.87 Å; Ag has 8 F at 2.94–3.47 Å; Sn has 4 F at 1.98–2.28 Å; Ag–Sn contacts of 2.65 Å.

The lowest states of the two searches for Rb2AgSn3F9, in the potential:
group  atoms  Å³/atom  meV/atom
P1        30    19.09       0.0
P1        60    18.91       1.0
Cm        30    18.91       1.1
P1        60    18.99       3.0
P1        60    19.03       3.5
P1        60    18.76       3.7
P1        60    18.76       3.7
P1        60    18.87       4.0
P1        30    18.78       4.1
P1        60    18.92       4.9
Cm        30    18.86       6.5
P1        60    18.80       7.3

The lowest of them:
P1; a 6.424, b 8.377, c 11.331, α 101.1, β 106.4, γ 90.0
Rb 0.167 0.711 0.398
Rb 0.773 0.509 0.609
Rb 0.206 0.211 0.399
Rb 0.809 0.009 0.608
Ag 0.399 0.310 0.003
Ag 0.578 0.810 0.003
Sn 0.040 0.142 0.003
Sn 0.608 0.428 0.242
Sn 0.370 0.808 0.765
Sn 0.937 0.642 0.003
Sn 0.608 0.929 0.241
Sn 0.368 0.309 0.765
F 0.070 0.571 0.865
F 0.407 0.535 0.717
F 0.908 0.143 0.141
F 0.891 0.432 0.371
F 0.084 0.891 0.007
F 0.570 0.181 0.289
F 0.083 0.746 0.638
F 0.456 0.476 0.374
F 0.515 0.787 0.630
F 0.892 0.389 0.999
F 0.284 0.036 0.717
F 0.772 0.065 0.866
F 0.892 0.977 0.373
F 0.204 0.637 0.141
F 0.693 0.681 0.289
F 0.088 0.287 0.630
F 0.454 0.932 0.370
F 0.529 0.246 0.639
Rb has 8 F at 2.72–2.96 Å; Sn has 4 F at 1.98–2.28 Å; Ag–Sn contacts of 2.65 Å.
